# Excerpts of the DFT runs: Ca9Ge4Kr5O27

Calculated with VASP (r²SCAN+rVV10).

The nominal charges in Ca9Ge4Kr5O27 are Ca +2, Ge +4, Kr +4 and O -2.

VASP, the last line of OSZICAR for every state that had DFT:
polymorph S5, state S5, 45 atoms: 1 F= -.45763435E+03 E0= -.45763435E+03  d E =-.755106E-15  mag=     3.9996
    E0 / atoms = -457.63435 / 45 = -10.16965 eV
polymorph S36, state S36, 45 atoms: 1 F= -.45762981E+03 E0= -.45762981E+03  d E =-.140382E-36  mag=     8.0000
    E0 / atoms = -457.62981 / 45 = -10.16955 eV
polymorph S3, state S3, 45 atoms: 1 F= -.45762020E+03 E0= -.45762020E+03  d E =-.211142E-21  mag=     8.0000
    E0 / atoms = -457.62020 / 45 = -10.16934 eV
polymorph F1, state F1-1, 45 atoms: 1 F= -.45760781E+03 E0= -.45760781E+03  d E =-.564505E-13  mag=     8.0000
    E0 / atoms = -457.60781 / 45 = -10.16906 eV
polymorph S8, state S8, 45 atoms: 1 F= -.45755330E+03 E0= -.45755330E+03  d E =-.342476E-22  mag=     8.0000
    E0 / atoms = -457.55330 / 45 = -10.16785 eV
polymorph S4, state S4, 45 atoms: 1 F= -.45753448E+03 E0= -.45753448E+03  d E =-.149802E-23  mag=     8.0003
    E0 / atoms = -457.53448 / 45 = -10.16743 eV
polymorph S2, state S2, 45 atoms: 1 F= -.45753109E+03 E0= -.45753109E+03  d E =-.181596E-11  mag=     8.0000
    E0 / atoms = -457.53109 / 45 = -10.16736 eV
polymorph S6, state S6, 45 atoms: 1 F= -.45752392E+03 E0= -.45752392E+03  d E =-.108621E-28  mag=     4.0002
    E0 / atoms = -457.52392 / 45 = -10.16720 eV
polymorph S9, state S9, 45 atoms: 1 F= -.45750242E+03 E0= -.45750242E+03  d E =-.212392E-35  mag=     7.9996
    E0 / atoms = -457.50242 / 45 = -10.16672 eV
polymorph S66, state S66, 45 atoms: 1 F= -.45749601E+03 E0= -.45749601E+03  d E =-.192281E-11  mag=     8.0000
    E0 / atoms = -457.49601 / 45 = -10.16658 eV
polymorph S18, state S18, 45 atoms: 1 F= -.45748264E+03 E0= -.45748264E+03  d E =-.122625E-19  mag=     7.9988
    E0 / atoms = -457.48264 / 45 = -10.16628 eV
polymorph S48, state S48, 45 atoms: 1 F= -.45740308E+03 E0= -.45740308E+03  d E =-.412311E-31  mag=     8.0057
    E0 / atoms = -457.40308 / 45 = -10.16451 eV
polymorph S53, state S53, 45 atoms: 1 F= -.45735971E+03 E0= -.45735971E+03  d E =-.513869E-24  mag=     8.0007
    E0 / atoms = -457.35971 / 45 = -10.16355 eV
polymorph F1, state F1-SQS, 45 atoms: 1 F= -.44821751E+03 E0= -.44819472E+03  d E =-.455870E-01  mag=    -0.0000
    E0 / atoms = -448.19472 / 45 = -9.95988 eV

VASP's OSZICAR for state S36:
       N       E                     dE             d eps       ncg     rms          rms(c)
DAV:   1    -0.457629804528E+03   -0.45763E+03   -0.53740E-05 13490   0.354E-02    0.628E-03
DAV:   2    -0.457629804850E+03   -0.32193E-06   -0.74745E-06 10900   0.189E-02    0.576E-03
DAV:   3    -0.457629805128E+03   -0.27836E-06   -0.34925E-06 10920   0.121E-02    0.655E-03
DAV:   4    -0.457629805321E+03   -0.19320E-06   -0.19588E-06 10850   0.994E-03    0.779E-03
DAV:   5    -0.457629805429E+03   -0.10822E-06   -0.13229E-06 10770   0.113E-02
   1 F= -.45762981E+03 E0= -.45762981E+03  d E =-.140382E-36  mag=     8.0000

VASP's OUTCAR for state S36, positions and forces, with the atoms in the order O O O O O O O O O O O O O O O O O O O O O O O O O O O Ca Ca Ca Ca Ca Ca Ca Ca Ca Ge Ge Ge Ge Kr Kr Kr Kr Kr:
 POSITION                                       TOTAL-FORCE (eV/Angst)
 -----------------------------------------------------------------------------------
      0.62991      4.04235     16.34603        -0.002849      0.000910     -0.016481
      1.56141      5.86832      5.67541        -0.000342      0.002510     -0.001496
      4.86683      1.10946      7.52384         0.002743     -0.004488      0.000840
      1.05928      1.12396      4.19440        -0.001232     -0.001593      0.005074
      3.67225      5.99705      2.42510        -0.002335      0.006361      0.005181
      0.62552      6.31540      2.81179         0.006897      0.000306     -0.004510
      5.09529      0.55952     10.51618        -0.010469      0.016693     -0.005334
      3.79995      0.75549     13.27599        -0.004882     -0.002175     -0.002953
      4.41675      6.44281      5.00847        -0.000543     -0.000051      0.001937
      2.87663      2.39603      9.87191        -0.009954     -0.001482      0.003481
      2.96956      0.45430      2.12107         0.003139      0.002578     -0.003412
      5.12337      3.94725      3.95526        -0.000926      0.000118      0.002082
      2.53066      1.16063      9.95671         0.010953     -0.004314      0.001899
     -0.42061      6.61621      7.73487        -0.004218     -0.003509      0.003280
      2.42075      5.73727      8.33295        -0.000412      0.000796      0.000125
      4.86151      4.57241     10.10701        -0.006273      0.013303      0.009649
     -0.43187      3.27588     16.65735         0.002366      0.000681      0.011431
      0.09860      1.21797      1.54886         0.001774     -0.001372     -0.000598
      4.40581      5.57173     10.61303         0.004399     -0.011707     -0.007561
     -0.48835      1.78276     10.38070         0.014902     -0.009174     -0.005300
      1.78860      3.36626     16.53164         0.003229     -0.000848      0.008648
      0.21511      4.00287      7.18266        -0.002042     -0.003121      0.001394
      2.78818      3.03215      6.55983         0.000074      0.000856      0.001330
      2.18221      3.09423      2.61544         0.000677      0.002334      0.001440
      3.96321      0.86557      4.93913         0.000936     -0.000135     -0.002867
      2.15797      0.42351      7.20434        -0.004866      0.001270      0.005667
      3.38359      1.84937     12.97391         0.003746     -0.003251      0.000559
      2.46188      7.32571      4.09553        -0.001020     -0.000402      0.001484
      3.93766      4.97537      6.72831        -0.001459     -0.000786     -0.002939
      0.16139     -0.18856      5.88807        -0.000059      0.001298     -0.002812
      3.79327     -0.63924      8.72176        -0.002889     -0.003261     -0.002638
      4.37800      2.06384      3.10956        -0.000188      0.001903      0.001015
      1.28928      3.53612      4.93247         0.000531      0.000993     -0.003066
      0.95881      2.19540      8.25750        -0.001544      0.003714     -0.001547
      1.90038      5.04498      1.50155        -0.000935     -0.002494     -0.006388
      4.48404      7.65345      1.07714         0.000665      0.002330      0.002338
      4.98409      5.63855      3.56863         0.000134     -0.005424      0.001291
      3.44712      1.42181      6.50835        -0.002819     -0.000229      0.002145
      0.98371      5.60831      7.35505         0.001442      0.000026     -0.004814
      1.54222      1.42284      2.50442         0.001274      0.005000     -0.007198
      4.65563      3.77982      0.04317        -0.000344      0.003545      0.002406
      3.80656     -2.63149     14.64850         0.001094      0.000369     -0.001453
      0.55026      3.48348     13.05362         0.001582     -0.003099      0.002706
      0.82735     -0.05400     14.86049         0.000606     -0.002830      0.004083
      1.78481     -1.49827     11.54019        -0.000564     -0.002153      0.001883
 -----------------------------------------------------------------------------------
    total drift:                                0.005898     -0.042120     -0.008143
